# Searches of neighbouring compositions: GdTlSnS4

DFT here is VASP in r²SCAN+rVV10. “The potential” is a learned interatomic potential.

The lowest states of the two searches for Gd3Tl5Sn4S15, in the potential:
group  atoms  Å³/atom  meV/atom
P1        54    24.20       0.0
P1        54    24.42       1.0
P1        54    24.00       3.9
P1        54    24.25       4.1
P1        54    23.75       5.8
P1        54    24.53       5.9
P1        54    23.74       7.5
P1        54    23.97       7.5
P1        54    23.81       7.7
P1        54    23.64       7.8
P1        54    24.13       8.1
P1        54    23.48       8.7

The lowest of them:
P1; a 9.448, b 9.644, c 14.838, α 89.6, β 89.9, γ 75.1
Gd 0.157 0.763 0.265
Gd 0.173 0.783 0.756
Gd 0.807 0.092 0.246
Gd 0.833 0.113 0.748
Gd 0.476 0.422 0.253
Gd 0.512 0.468 0.763
Tl 0.729 0.621 0.421
Tl 0.938 0.506 0.608
Tl 0.572 0.877 0.909
Tl 0.396 0.992 0.418
Tl 0.259 0.198 0.896
Tl 0.064 0.292 0.093
Tl 0.046 0.325 0.407
Tl 0.222 0.191 0.604
Tl 0.920 0.526 0.903
Tl 0.722 0.668 0.105
Sn 0.984 0.957 0.989
Sn 0.318 0.596 0.509
Sn 0.434 0.058 0.110
Sn 0.657 0.279 0.001
Sn 0.601 0.853 0.609
Sn 0.994 0.911 0.499
Sn 0.326 0.606 0.011
Sn 0.625 0.274 0.509
S 0.414 0.685 0.154
S 0.573 0.197 0.854
S 0.888 0.832 0.648
S 0.726 0.323 0.362
S 0.074 0.661 0.434
S 0.580 0.510 0.579
S 0.243 0.855 0.939
S 0.715 0.023 0.073
S 0.833 0.812 0.284
S 0.485 0.766 0.747
S 0.061 0.990 0.143
S 0.244 0.526 0.866
S 0.553 0.137 0.639
S 0.419 0.678 0.365
S 0.761 0.933 0.400
S 0.241 0.854 0.576
S 0.912 0.200 0.929
S 0.409 0.337 0.074
S 0.499 0.125 0.261
S 0.127 0.073 0.755
S 0.748 0.357 0.150
S 0.898 0.848 0.860
S 0.247 0.516 0.661
S 0.079 0.021 0.356
S 0.376 0.348 0.432
S 0.888 0.166 0.561
S 0.586 0.540 0.942
S 0.088 0.611 0.115
S 0.160 0.486 0.230
S 0.809 0.404 0.753
Gd has 7 or 8 S at 2.71–3.07 Å; Tl has 3 to 6 S at 2.76–3.45 Å; Sn has 3 to 6 S at 2.43–2.75 Å; S–S contacts of 2.09–2.10 Å.

The lowest states of the two searches for Gd5Tl3Sn4S17, in the potential:
group  atoms  Å³/atom  meV/atom
P1        29    24.56       0.0
P1        29    24.59       2.2
P1        29    24.79       6.0
P1        29    24.80       6.2
P1        29    25.66      12.8
P1        29    24.87      13.2
P1        29    24.85      48.5
P1        29    24.74      50.6
P1        29    24.87      52.9
P1        29    25.52      53.1
P1        29    25.18      53.3
P1        29    25.02      53.5

The lowest of them:
P1; a 7.821, b 8.822, c 10.844, α 101.1, β 91.8, γ 103.4
Gd 0.812 0.018 0.701
Gd 0.695 0.567 0.672
Gd 0.123 0.156 0.340
Gd 0.206 0.567 0.658
Gd 0.490 0.748 0.390
Tl 0.262 0.907 0.944
Tl 0.171 0.445 0.064
Tl 0.679 0.437 0.059
Sn 0.997 0.744 0.403
Sn 0.769 0.892 0.094
Sn 0.369 0.249 0.757
Sn 0.602 0.203 0.329
S 0.886 0.325 0.636
S 0.826 0.832 0.881
S 0.002 0.776 0.636
S 0.822 0.972 0.440
S 0.506 0.784 0.641
S 0.705 0.536 0.388
S 0.483 0.792 0.150
S 0.113 0.152 0.853
S 0.361 0.210 0.169
S 0.858 0.180 0.167
S 0.016 0.811 0.181
S 0.169 0.522 0.387
S 0.280 0.957 0.441
S 0.376 0.329 0.553
S 0.441 0.529 0.852
S 0.583 0.146 0.852
S 0.941 0.481 0.814
Gd has 6 to 8 S at 2.67–3.10 Å; Tl has 6 or 7 S at 2.99–3.50 Å; Sn has 3 to 6 S at 2.34–2.80 Å; S–S contacts of 2.11 Å.

The lowest states of the two searches for Gd2Tl8Sn5S17, in the potential:
group  atoms  Å³/atom  meV/atom
P1        64    27.42       0.0
P1        64    27.23       2.0
P1        64    27.61       3.1
P1        64    27.50       3.8
P1        64    28.16       8.6
P1        64    27.76       9.1
P1        64    26.90      46.6
P1        64    27.46      49.0
P1        64    27.24      55.4
P1        64    27.24      56.1
P1        64    26.91      56.4
P1        64    26.59      57.0

The lowest of them:
P1; a 11.472, b 11.544, c 14.147, α 91.3, β 110.4, γ 91.7
Gd 0.797 0.885 0.421
Gd 0.252 0.841 0.465
Gd 0.796 0.385 0.921
Gd 0.252 0.341 0.965
Tl 0.205 0.470 0.586
Tl 0.945 0.020 0.841
Tl 0.555 0.044 0.689
Tl 0.945 0.521 0.341
Tl 0.930 0.126 0.179
Tl 0.654 0.342 0.548
Tl 0.427 0.807 0.283
Tl 0.053 0.163 0.542
Tl 0.205 0.971 0.086
Tl 0.402 0.014 0.868
Tl 0.555 0.544 0.189
Tl 0.654 0.843 0.047
Tl 0.930 0.626 0.679
Tl 0.402 0.514 0.368
Tl 0.427 0.307 0.783
Tl 0.052 0.664 0.041
Sn 0.629 0.146 0.315
Sn 0.587 0.751 0.563
Sn 0.119 0.858 0.660
Sn 0.330 0.177 0.386
Sn 0.971 0.816 0.246
Sn 0.629 0.646 0.815
Sn 0.587 0.251 0.064
Sn 0.119 0.358 0.160
Sn 0.330 0.677 0.886
Sn 0.971 0.316 0.746
S 0.941 0.398 0.588
S 0.143 0.691 0.297
S 0.007 0.956 0.384
S 0.790 0.720 0.258
S 0.502 0.928 0.494
S 0.925 0.944 0.624
S 0.092 0.700 0.542
S 0.452 0.262 0.295
S 0.167 0.820 0.838
S 0.249 0.995 0.306
S 0.397 0.650 0.545
S 0.613 0.957 0.243
S 0.728 0.783 0.736
S 0.761 0.115 0.480
S 0.695 0.677 0.461
S 0.267 0.986 0.628
S 0.413 0.224 0.559
S 0.941 0.898 0.088
S 0.143 0.191 0.797
S 0.007 0.456 0.884
S 0.790 0.220 0.759
S 0.502 0.428 0.994
S 0.924 0.444 0.124
S 0.092 0.201 0.042
S 0.451 0.762 0.795
S 0.167 0.321 0.338
S 0.249 0.495 0.806
S 0.397 0.150 0.046
S 0.613 0.456 0.743
S 0.728 0.283 0.236
S 0.761 0.615 0.980
S 0.695 0.177 0.961
S 0.267 0.486 0.128
S 0.414 0.724 0.059
Gd has 6 or 7 S at 2.75–3.00 Å; Tl has 4 to 6 S at 2.89–3.61 Å; Sn has 4 S at 2.33–2.45 Å.

The lowest states of the two searches for GdTl5Sn3S10, in the potential:
group  atoms  Å³/atom  meV/atom
Cm        19    26.01       0.0
Cm        38    25.89       0.5
Cm        19    26.09       1.6
P1        38    25.97       4.5
Cm        19    26.20       4.8
Cm        19    25.53       5.1
Cm        38    25.30      15.1
Cm        19    25.37      18.8
Cm        19    25.21      20.6
Cm        19    25.27      20.7
P1        19    25.53      21.0
Cm        38    26.15      22.8

The lowest of them:
Cm; a 15.396, b 3.775, c 17.156, α 90.0, β 97.6, γ 90.0
Gd 2a 0.043 0.500 0.607
Tl 2a 0.354 0.000 0.746
Tl 2a 0.201 0.500 0.041
Tl 2a 0.426 0.500 0.995
Tl 2a 0.289 0.500 0.487
Tl 2a 0.251 0.000 0.250
Sn 2a 0.030 0.000 0.400
Sn 2a 0.128 0.000 0.835
Sn 2a 0.491 0.000 0.203
S 2a 0.133 0.000 0.522
S 2a 0.036 0.500 0.863
S 2a 0.419 0.500 0.632
S 2a 0.418 0.500 0.279
S 2a 0.109 0.500 0.329
S 2a 0.149 0.000 0.700
S 2a 0.359 0.000 0.105
S 2a 0.071 0.000 0.143
S 2a 0.445 0.000 0.455
S 2a 0.258 0.000 0.921
Gd has 7 S at 2.76–2.86 Å; Tl has 5 or 6 S at 2.95–3.52 Å; Sn has 4 or 6 S at 2.33–2.63 Å.

The lowest states of the two searches for Gd2Tl4Sn2S9, in the potential:
group  atoms  Å³/atom  meV/atom
Cm        17    25.56       0.0
P1        51    24.91       0.9
Cm        51    24.89       1.3
P1        51    24.88       2.5
Cm        17    26.18       3.0
P1        17    26.09       3.4
P1        51    24.91       4.0
P1        51    25.27       4.1
Pm        34    25.46       4.8
P1        34    25.72       6.7
P1        34    26.04       6.7
P1        17    26.44       7.9

The lowest of them:
Cm; a 22.703, b 3.737, c 10.724, α 90.0, β 107.2, γ 90.0
Gd 2a 0.757 0.500 0.141
Gd 2a 0.936 0.500 0.290
Tl 2a 0.600 0.000 0.355
Tl 2a 0.557 0.000 0.677
Tl 2a 0.882 0.500 0.561
Tl 2a 0.588 0.500 0.000
Sn 2a 0.914 0.000 0.945
Sn 2a 0.732 0.000 0.741
S 2a 0.995 0.000 0.167
S 2a 0.676 0.500 0.611
S 2a 0.832 0.000 0.720
S 2a 0.990 0.000 0.483
S 2a 0.841 0.000 0.279
S 2a 0.966 0.500 0.854
S 2a 0.707 0.000 0.940
S 2a 0.678 0.000 0.200
S 2a 0.857 0.500 0.024
Gd has 7 S at 2.77–2.91 Å; Tl has 3 or 7 S at 2.77–3.49 Å; Sn has 4 or 6 S at 2.35–2.58 Å.

The lowest states of the two searches for Gd2Tl4Sn4S13, in the potential:
group  atoms  Å³/atom  meV/atom
Pm        23    24.09       0.0
Pm        23    23.84       9.3
Pm        23    24.66      12.8
Cm        46    24.71      15.1
P1        46    24.43      17.6
Pm        23    23.81      18.1
Pm        23    24.34      18.7
Pm        23    25.34      20.5
Pm        23    24.58      20.8
Pm        23    24.29      24.9
Cm        46    24.65      26.1
Pm        23    23.99      27.7

The lowest of them:
Pm; a 10.664, b 3.813, c 14.364, α 90.0, β 108.5, γ 90.0
Gd 1a 0.786 0.000 0.110
Gd 1a 0.685 0.000 0.373
Tl 1a 0.517 0.000 0.773
Tl 1b 0.782 0.500 0.804
Tl 1a 0.240 0.000 0.222
Tl 1a 0.100 0.000 0.623
Sn 1a 0.109 0.000 0.914
Sn 1b 0.991 0.500 0.351
Sn 1b 0.435 0.500 0.023
Sn 1b 0.520 0.500 0.535
S 1b 0.209 0.500 0.043
S 1a 0.138 0.000 0.415
S 1a 0.339 0.000 0.894
S 1a 0.517 0.000 0.146
S 1b 0.642 0.500 0.980
S 1b 0.878 0.500 0.482
S 1a 0.674 0.000 0.577
S 1b 0.485 0.500 0.362
S 1b 0.359 0.500 0.613
S 1a 0.899 0.000 0.951
S 1b 0.996 0.500 0.179
S 1b 0.749 0.500 0.251
S 1b 0.043 0.500 0.789
Gd has 8 S at 2.76–3.18 Å; Tl has 4 to 8 S at 2.82–3.46 Å; Sn has 4 to 6 S at 2.32–2.64 Å.

The lowest states of the two searches for Gd3Tl3Sn2S10, in the potential:
group  atoms  Å³/atom  meV/atom
P-1       18    27.28       0.0
P-1       18    27.28       0.0
P1        36    27.23       1.4
P1        18    27.12       1.5
P1        18    27.12       1.5
P1        18    27.19       2.0
P1        18    27.19       2.0
P1        36    27.23       2.3
P1        18    27.21       2.5
P1        18    27.21       2.5
P1        36    27.26       3.7
P1        18    27.04       4.1

The lowest of them:
P-1; a 6.679, b 8.762, c 9.612, α 111.9, β 96.5, γ 104.7
Gd 2i 0.900 0.794 0.800
Gd 1d 0.500 0.000 0.000
Tl 2i 0.284 0.093 0.599
Tl 1e 0.500 0.500 0.000
Sn 2i 0.299 0.600 0.602
S 2i 0.000 0.700 0.510
S 2i 0.583 0.469 0.661
S 2i 0.574 0.902 0.705
S 2i 0.213 0.666 0.863
S 2i 0.186 0.119 0.917
Gd has 6 S at 2.71–2.81 Å; Tl has 6 S at 3.13–3.29 Å; Sn has 6 S at 2.52–2.64 Å.

The lowest states of the two searches for Gd3Tl3Sn4S14, in the potential:
group  atoms  Å³/atom  meV/atom
Pm        24    24.02       0.0
Pm        24    24.03       0.0
Pm        24    23.82       2.3
Pm        24    23.82       2.3
Pm        48    23.93       3.3
Cm        48    23.79       3.5
Cm        48    23.82       4.4
Pm        24    24.19       4.8
Pmc21     48    23.76       5.5
P1        48    23.55       7.9
P1        48    23.61       9.8
Pm        24    24.32      10.9

The lowest of them:
Pm; a 12.019, b 3.833, c 12.521, α 90.0, β 91.5, γ 90.0
Gd 1a 0.149 0.000 0.868
Gd 1a 0.368 0.000 0.364
Gd 1a 0.592 0.000 0.631
Tl 1a 0.905 0.000 0.138
Tl 1a 0.985 0.000 0.514
Tl 1a 0.521 0.000 0.030
Sn 1b 0.272 0.500 0.620
Sn 1b 0.733 0.500 0.380
Sn 1b 0.223 0.500 0.115
Sn 1b 0.767 0.500 0.879
S 1a 0.353 0.000 0.719
S 1a 0.622 0.000 0.317
S 1a 0.168 0.000 0.225
S 1a 0.870 0.000 0.809
S 1b 0.097 0.500 0.713
S 1b 0.919 0.500 0.333
S 1b 0.411 0.500 0.216
S 1b 0.585 0.500 0.792
S 1b 0.312 0.500 0.943
S 1b 0.720 0.500 0.058
S 1b 0.204 0.500 0.440
S 1b 0.749 0.500 0.572
S 1b 0.048 0.500 0.996
S 1b 0.467 0.500 0.513
Gd has 7 or 8 S at 2.73–3.13 Å; Tl has 7 or 8 S at 3.06–3.64 Å; Sn has 4 or 5 S at 2.32–2.73 Å.

The lowest states of the two searches for Gd3TlSn3S11, in the potential:
group  atoms  Å³/atom  meV/atom
P1        18    22.00       0.0
Pm        18    22.21       3.1
P1        18    22.32       5.1
P1        36    22.32       5.2
P1        18    22.30       6.2
Pm        18    22.34       6.8
P1        18    23.28      24.7
Cm        18    23.23      28.0
P1        18    22.55      31.8
P1        18    22.03      33.8
P1        36    22.85      34.4
P1        18    23.22      42.8

The lowest of them:
P1; a 3.790, b 10.658, c 11.090, α 62.2, β 88.9, γ 89.2
Gd 0.517 0.609 0.121
Gd 0.522 0.769 0.379
Gd 0.523 0.231 0.129
Tl 0.033 0.291 0.492
Sn 0.532 0.827 0.710
Sn 0.027 0.478 0.744
Sn 0.005 0.004 0.914
S 0.992 0.007 0.274
S 0.019 0.626 0.302
S 0.027 0.228 0.941
S 0.711 0.052 0.412
S 0.516 0.090 0.742
S 0.016 0.764 0.920
S 0.496 0.901 0.089
S 0.533 0.462 0.599
S 0.522 0.519 0.884
S 0.026 0.737 0.578
S 0.020 0.390 0.181
Gd has 8 or 9 S at 2.76–3.30 Å; Tl has 7 S at 3.11–3.31 Å; Sn has 6 or 7 S at 2.50–3.11 Å; S–S contacts of 2.09 Å.

The lowest states of the two searches for Gd4Tl2Sn2S11, in the potential:
group  atoms  Å³/atom  meV/atom
Cm        19    23.21       0.0
Cm        19    23.52      17.7
Cm        38    23.07      22.6
Cm        19    23.80      27.8
Cm        38    23.07      29.0
P1        38    23.29      29.9
Cm        19    23.97      40.0
Cm        19    24.56      43.8
P1        19    24.28      44.2
Cm        19    23.77      47.0
P1        38    23.04      53.0
P1        38    23.79      56.2

The lowest of them:
Cm; a 30.359, b 3.843, c 7.577, α 90.0, β 93.8, γ 90.0
Gd 2a 0.058 0.000 0.271
Gd 2a 0.477 0.000 0.844
Gd 2a 0.310 0.000 0.181
Gd 2a 0.434 0.000 0.331
Tl 2a 0.234 0.000 0.666
Tl 2a 0.094 0.000 0.735
Sn 2a 0.356 0.500 0.756
Sn 2a 0.182 0.500 0.201
S 2a 0.125 0.500 0.399
S 2a 0.254 0.500 0.343
S 2a 0.435 0.500 0.626
S 2a 0.021 0.500 0.493
S 2a 0.327 0.000 0.566
S 2a 0.370 0.500 0.279
S 2a 0.286 0.500 0.923
S 2a 0.388 0.000 0.951
S 2a 0.061 0.500 0.997
S 2a 0.474 0.500 0.115
S 2a 0.175 0.000 0.004
Gd has 7 or 8 S at 2.71–3.11 Å; Tl has 6 or 7 S at 2.95–3.38 Å; Sn has 4 or 6 S at 2.36–2.66 Å.

The lowest states of the two searches for Gd2Tl2Sn3S9, in the potential:
group  atoms  Å³/atom  meV/atom
Cm        32    23.72       0.0
Cm        16    24.18       2.7
P1        32    23.77       3.6
Cm        32    23.61       3.8
Cm        32    23.55       4.0
Cm        16    24.08       4.4
Cm        32    24.23       4.9
Cm        32    23.43       4.9
P-1       32    24.67       7.7
P1        32    24.16       8.7
Cm        32    24.49      13.3
Pm        32    24.33      16.3

The lowest of them:
Cm; a 29.920, b 3.805, c 13.843, α 90.0, β 105.6, γ 90.0
Gd 2a 0.162 0.500 0.282
Gd 2a 0.188 0.000 0.585
Gd 2a 0.318 0.500 0.737
Gd 2a 0.441 0.500 0.275
Tl 2a 0.244 0.000 0.954
Tl 2a 0.052 0.000 0.464
Tl 2a 0.469 0.500 0.844
Tl 2a 0.290 0.500 0.170
Sn 2a 0.087 0.500 0.749
Sn 2a 0.023 0.500 0.105
Sn 2a 0.121 0.000 0.998
Sn 2a 0.291 0.000 0.446
Sn 2a 0.415 0.500 0.539
Sn 2a 0.382 0.000 0.009
S 2a 0.127 0.500 0.611
S 2a 0.137 0.000 0.394
S 2a 0.324 0.500 0.952
S 2a 0.443 0.500 0.066
S 2a 0.009 0.500 0.275
S 2a 0.255 0.000 0.757
S 2a 0.146 0.000 0.837
S 2a 0.094 0.000 0.155
S 2a 0.244 0.500 0.522
S 2a 0.346 0.000 0.612
S 2a 0.337 0.500 0.392
S 2a 0.063 0.500 0.913
S 2a 0.175 0.500 0.077
S 2a 0.233 0.000 0.284
S 2a 0.033 0.000 0.682
S 2a 0.388 0.000 0.833
S 2a 0.375 0.000 0.184
S 2a 0.445 0.000 0.434
Gd has 6 to 8 S at 2.67–3.20 Å; Tl has 4 to 7 S at 2.84–3.43 Å; Sn has 3 to 6 S at 2.43–3.18 Å.

The lowest states of the two searches for GdTl3SnS5, in the potential:
group  atoms  Å³/atom  meV/atom
Cm        20    25.43       0.0
Cm        20    25.43       0.0
Cm        20    25.47       0.1
P1        20    26.73       0.6
C2/m      20    25.43       3.5
C2/m      20    25.43       3.5
P-1       20    25.25       3.6
P-1       20    25.25       3.6
P21/m     40    25.42       3.8
Cm        20    25.91       4.3
Cm        40    25.58       4.8
Cm        20    25.44       5.7

The lowest of them:
Cm; a 18.682, b 3.894, c 14.103, α 90.0, β 97.4, γ 90.0
Gd 2a 0.114 0.500 0.799
Gd 2a 0.221 0.000 0.609
Tl 2a 0.426 0.500 0.688
Tl 2a 0.075 0.000 0.295
Tl 2a 0.315 0.000 0.903
Tl 2a 0.014 0.500 0.500
Tl 2a 0.172 0.500 0.096
Tl 2a 0.494 0.500 0.989
Sn 2a 0.377 0.000 0.206
Sn 2a 0.295 0.500 0.402
S 2a 0.180 0.500 0.471
S 2a 0.331 0.500 0.095
S 2a 0.086 0.000 0.656
S 2a 0.256 0.000 0.279
S 2a 0.475 0.000 0.825
S 2a 0.155 0.000 0.930
S 2a 0.344 0.000 0.513
S 2a 0.001 0.500 0.168
S 2a 0.256 0.500 0.741
S 2a 0.413 0.500 0.333
Gd has 6 S at 2.67–2.87 Å; Tl has 4 or 6 S at 2.81–3.57 Å; Sn has 6 S at 2.44–2.68 Å.
